# A search for the full decomposition for S1: TiBe2Se3O10

Its self-consistent runs, the preliminary ones and those for corrections included. Energies and band edges depend on the cutoff and k-points, and different programs and functionals share no zero
| Program | Functional | Cutoff (eV) | Cell | Å³/atom | k-points | Energy (eV) | Pressure (GPa) | Largest force (eV/Å) |
| --- | --- | --- | --- | --- | --- | --- | --- | --- |
| VASP | r2scan+rvv10 (spin) | 500 | Be2O2 | 6.847 | 24 | −32.26271 |  | 0.0221 |
| VASP | r2scan+rvv10 | 600 | Be2O2 | 6.851 | 21 | −32.26701 | −0.002 | 0.0005 |
| VASP | r2scan+rvv10 | 600 | Be2O2 | 6.851 | 64 | −32.26726 | −0.002 | 0.0002 |
| VASP | r2scan+rvv10 (spin) | 500 | Be8Se8O24 | 12.092 | 8 | −353.24412 |  | 0.1987 |
| VASP | r2scan+rvv10 | 600 | Be8Se8O24 | 11.715 | 5 | −353.33389 | −0.006 | 0.0096 |
| VASP | r2scan+rvv10 | 600 | Be8Se8O24 | 11.715 | 16 | −353.33466 | −0.020 | 0.0093 |
| VASP | r2scan+rvv10 (spin) | 500 | Ti2Se4O12 | 14.194 | 9 | −185.84056 |  | 0.1159 |
| VASP | r2scan+rvv10 | 600 | Ti2Se4O12 | 13.740 | 7 | −185.91807 | 0.040 | 0.0186 |
| VASP | r2scan+rvv10 | 600 | Ti2Se4O12 | 13.740 | 32 | −185.92075 | 0.084 | 0.0210 |
| VASP | r2scan+rvv10 (spin) | 500 | Be1Se1 | 17.253 | 10 | −20.37659 |  | 0.0000 |
| VASP | r2scan+rvv10 | 600 | Be1Se1 | 17.158 | 10 | −20.37742 | −0.010 | 0.0000 |
| VASP | r2scan+rvv10 | 600 | Be1Se1 | 17.158 | 29 | −20.39134 | −0.112 | 0.0000 |
| VASP | r2scan+rvv10 (spin) | 500 | Ti1Se1 | 17.151 | 24 | −31.67503 |  | 0.0000 |
| VASP | r2scan+rvv10 | 600 | Ti1Se1 | 16.951 | 60 | −31.69251 | 0.154 | 0.0000 |
| VASP | r2scan+rvv10 (spin) | 500 | Ti1Se1 | 16.951 | 96 | −31.67743 |  | 0.0000 |
| VASP | r2scan+rvv10 | 500 | Ti1Se1 | 16.951 | 96 | −31.67743 |  | 0.0000 |
| VASP | r2scan+rvv10 | 600 | Ti1Se1 | 16.951 | 270 | −31.69267 | 0.111 | 0.0000 |
| VASP | r2scan+rvv10 (spin) | 500 | Ti2Be17 | 8.794 | 8 | −107.50775 |  | 0.1245 |
| VASP | r2scan+rvv10 | 600 | Ti2Be17 | 8.752 | 10 | −107.62288 | 0.096 | 0.0305 |
| VASP | r2scan+rvv10 | 600 | Ti2Be17 | 8.752 | 44 | −107.55379 | 0.173 | 0.1793 |
| VASP | r2scan+rvv10 (spin) | 500 | Ti6Se8 | 21.665 | 6 | −221.68195 |  | 0.1841 |
| VASP | r2scan+rvv10 | 600 | Ti6Se8 | 21.413 | 12 | −221.89633 | −0.010 | 0.0054 |
| VASP | r2scan+rvv10 (spin) | 500 | Ti6Se8 | 21.413 | 20 | −221.79040 |  | 0.1097 |
| VASP | r2scan+rvv10 | 500 | Ti6Se8 | 21.413 | 20 | −221.79039 |  | 0.1105 |
| VASP | r2scan+rvv10 | 600 | Ti6Se8 | 21.413 | 24 | −221.89186 | 0.049 | 0.0626 |
